# Excerpts of the magnetic runs: LiSn2Pd2Cl9

The nominal charges in LiSn2Pd2Cl9 are Li +1, Sn +2, Pd +2 and Cl -1.

Starting structure, polymorph S10 (state S9), as r²SCAN+rVV10 relaxed it
atoms  volume (Å³ an atom)
28     27.040

Our DFT code, linear response in r²SCAN+U, polymorph S10, in a first state, with U in = Pd 4.0 eV, cell repeated 1×1×1
Crystal: 28 atoms, lattice volume = 757.124 Å³
Pd (atom 20 and its equivalents): n₀ = 9.2717, χ₀ = -0.1782 eV⁻¹, χ = -0.0923 eV⁻¹, U = 5.225 eV
Pd (atom 21 and its equivalents): n₀ = 9.1932, χ₀ = -0.1744 eV⁻¹, χ = -0.0941 eV⁻¹, U = 4.887 eV
Pd (atom 22 and its equivalents): n₀ = 9.2719, χ₀ = -0.1804 eV⁻¹, χ = -0.0930 eV⁻¹, U = 5.204 eV
Pd (atom 23 and its equivalents): n₀ = 9.1920, χ₀ = -0.1729 eV⁻¹, χ = -0.0937 eV⁻¹, U = 4.882 eV

U by element, polymorph S10. The U used comes from the state before the last search, as the mean over that element's sites, and the last column is how far it moves when recalculated in that search's lowest state
element  U used (eV)  from             change (eV)
Pd       5.05         linear response  no usable value

Occupation-matrix control in r²SCAN+U, polymorph S10, Pd with 8 electrons: 12 of 12 starts converged, and the lowest 12 end within 1 meV an ion of each other
above lowest (eV an ion)  gap (eV)  moments (μB)
0.0000                    1.97      Pd |m| 0.00 to 0.00

Our DFT code, U-ramping in r²SCAN+U, polymorph S10 (some columns)
ramp step   1: up U = 0.0000 eV  F+E_penalty+E_count = -72041.01260254 eV  (n_scf = 19, accepted)
ramp step   2: up U = 0.2500 eV  F+E_penalty+E_count = -72040.71702971 eV  (n_scf = 10, accepted)
ramp step   3: up U = 0.5000 eV  F+E_penalty+E_count = -72040.42338485 eV  (n_scf = 10, accepted)
ramp step   4: up U = 1.0000 eV  F+E_penalty+E_count = -72039.84164390 eV  (n_scf = 10, accepted)
ramp step   5: up U = 1.5000 eV  F+E_penalty+E_count = -72039.26695445 eV  (n_scf = 10, accepted)
ramp step   6: up U = 2.2500 eV  F+E_penalty+E_count = -72038.41737403 eV  (n_scf = 10, accepted)
ramp step   7: up U = 3.0000 eV  F+E_penalty+E_count = -72037.58190234 eV  (n_scf = 10, accepted)
ramp step   8: up U = 3.7500 eV  F+E_penalty+E_count = -72036.75983406 eV  (n_scf = 10, accepted)
ramp step   9: up U = 4.5000 eV  F+E_penalty+E_count = -72035.95068874 eV  (n_scf = 10, accepted)
ramp step  10: up U = 5.0500 eV  F+E_penalty+E_count = -72035.36535868 eV  (n_scf = 10, accepted)

The routes to the ground state at that U, polymorph S10. Each is named for its start, which the run is free to leave. The fillings tried have the nominal charge's count of electrons, or one within an electron of it. Where none of them beat the state that the search began with, an element's lowest filling is that state's
route                          E (eV)        gap (eV)  moments (μB)
lowest of all                  -72035.36536  1.967     Pd +0.00,-0.00,+0.00,-0.00
each element's lowest filling  -72035.36535  1.967     Pd +0.00,+0.00,+0.00,+0.00
Our code's search              -72035.36536  1.967     Pd +0.00,+0.00,+0.00,+0.00
U-ramping                      -72035.36536  1.967     Pd -0.00,+0.00,-0.00,+0.00

Starting structure, polymorph S111, as r²SCAN+rVV10 relaxed it
atoms  volume (Å³ an atom)
14     24.202

Our DFT code, linear response in r²SCAN+U, polymorph S111, in a first state, with U in = Pd 4.0 eV, cell repeated 1×1×1
Crystal: 14 atoms, lattice volume = 338.826 Å³
Pd (atom 10 and its equivalents): n₀ = 8.9833, χ₀ = -0.1511 eV⁻¹, χ = -0.0929 eV⁻¹, U = 4.144 eV

U by element, polymorph S111. The U used comes from the state before the last search, as the mean over that element's sites, and the last column is how far it moves when recalculated in that search's lowest state
element  U used (eV)  from             change (eV)
Pd       4.14         linear response  no usable value

Occupation-matrix control in r²SCAN+U, polymorph S111, Pd with 8 electrons: 12 of 12 starts converged, and the lowest 12 end within 1 meV an ion of each other
above lowest (eV an ion)  gap (eV)  moments (μB)
0.0000                    1.82      Pd +0.00,+0.00

Our DFT code, U-ramping in r²SCAN+U, polymorph S111 (some columns)
ramp step   1: up U = 0.0000 eV  F+E_penalty+E_count = -36020.18656732 eV  (n_scf = 18, accepted)
ramp step   2: up U = 0.2500 eV  F+E_penalty+E_count = -36020.03695871 eV  (n_scf = 8, accepted)
ramp step   3: up U = 0.5000 eV  F+E_penalty+E_count = -36019.88786865 eV  (n_scf = 8, accepted)
ramp step   4: up U = 1.0000 eV  F+E_penalty+E_count = -36019.59116968 eV  (n_scf = 8, accepted)
ramp step   5: up U = 1.5000 eV  F+E_penalty+E_count = -36019.29633153 eV  (n_scf = 8, accepted)
ramp step   6: up U = 2.2500 eV  F+E_penalty+E_count = -36018.85729459 eV  (n_scf = 8, accepted)
ramp step   7: up U = 3.0000 eV  F+E_penalty+E_count = -36018.42179848 eV  (n_scf = 8, accepted)
ramp step   8: up U = 3.7500 eV  F+E_penalty+E_count = -36017.98952618 eV  (n_scf = 8, accepted)
ramp step   9: up U = 4.1400 eV  F+E_penalty+E_count = -36017.76592618 eV  (n_scf = 8, accepted)

The routes to the ground state at that U, polymorph S111. Each is named for its start, which the run is free to leave. The fillings tried have the nominal charge's count of electrons, or one within an electron of it. Where none of them beat the state that the search began with, an element's lowest filling is that state's
route                          E (eV)        gap (eV)  moments (μB)
lowest of all                  -36017.76593  1.816     Pd -0.00,-0.00
each element's lowest filling  -36017.76593  1.816     Pd +0.00,+0.00
Our code's search              -36017.76593  1.816     Pd +0.00,+0.00
U-ramping                      -36017.76593  1.816     Pd -0.00,-0.00

Starting structure, polymorph S2, as r²SCAN+rVV10 relaxed it
atoms  volume (Å³ an atom)
56     26.434

Our DFT code, linear response in r²SCAN+U, polymorph S2, in a first state, with U in = Pd 4.0 eV, cell repeated 1×1×1
Crystal: 56 atoms, lattice volume = 1480.304 Å³
Pd (atom 40 and its equivalents): n₀ = 9.2680, χ₀ = -0.1820 eV⁻¹, χ = -0.0936 eV⁻¹, U = 5.181 eV
Pd (atom 41 and its equivalents): n₀ = 9.1878, χ₀ = -0.1760 eV⁻¹, χ = -0.0944 eV⁻¹, U = 4.911 eV
Pd (atom 42 and its equivalents): n₀ = 9.2691, χ₀ = -0.1832 eV⁻¹, χ = -0.0937 eV⁻¹, U = 5.214 eV
Pd (atom 43 and its equivalents): n₀ = 9.1858, χ₀ = -0.1737 eV⁻¹, χ = -0.0939 eV⁻¹, U = 4.889 eV
Pd (atom 44 and its equivalents): n₀ = 9.2688, χ₀ = -0.1814 eV⁻¹, χ = -0.0934 eV⁻¹, U = 5.194 eV
Pd (atom 45 and its equivalents): n₀ = 9.2009, χ₀ = -0.1740 eV⁻¹, χ = -0.0935 eV⁻¹, U = 4.943 eV
Pd (atom 46 and its equivalents): n₀ = 9.2535, χ₀ = -0.1808 eV⁻¹, χ = -0.0937 eV⁻¹, U = 5.143 eV
Pd (atom 47 and its equivalents): n₀ = 9.2061, χ₀ = -0.1748 eV⁻¹, χ = -0.0934 eV⁻¹, U = 4.981 eV

Our DFT code, linear response in r²SCAN+U, polymorph S2, in the lowest state of the search below, with U in = Pd 5.06 eV, cell repeated 1×1×1
Crystal: 56 atoms, lattice volume = 1480.304 Å³
Pd (atom 40 and its equivalents): n₀ = 9.2921, χ₀ = -0.1748 eV⁻¹, χ = -0.0908 eV⁻¹, U = 5.286 eV
Pd (atom 41 and its equivalents): n₀ = 9.2066, χ₀ = -0.1708 eV⁻¹, χ = -0.0924 eV⁻¹, U = 4.973 eV
Pd (atom 42 and its equivalents): n₀ = 9.2932, χ₀ = -0.1760 eV⁻¹, χ = -0.0909 eV⁻¹, U = 5.323 eV
Pd (atom 43 and its equivalents): n₀ = 9.2045, χ₀ = -0.1687 eV⁻¹, χ = -0.0919 eV⁻¹, U = 4.951 eV
Pd (atom 44 and its equivalents): n₀ = 9.2928, χ₀ = -0.1743 eV⁻¹, χ = -0.0906 eV⁻¹, U = 5.301 eV
Pd (atom 45 and its equivalents): n₀ = 9.2202, χ₀ = -0.1689 eV⁻¹, χ = -0.0915 eV⁻¹, U = 5.010 eV
Pd (atom 46 and its equivalents): n₀ = 9.2766, χ₀ = -0.1743 eV⁻¹, χ = -0.0911 eV⁻¹, U = 5.243 eV
Pd (atom 47 and its equivalents): n₀ = 9.2258, χ₀ = -0.1695 eV⁻¹, χ = -0.0913 eV⁻¹, U = 5.051 eV

U by element, polymorph S2. The U used comes from the state before the last search, as the mean over that element's sites, and the last column is how far it moves when recalculated in that search's lowest state
element  U used (eV)  from             change (eV)
Pd       5.06         linear response  0.08

Occupation-matrix control in r²SCAN+U, polymorph S2, Pd with 8 electrons: 12 of 12 starts converged, and the lowest 10 end within 1 meV an ion of each other
above lowest (eV an ion)  gap (eV)  moments (μB)
0.0000                    2.00      Pd |m| 0.00 to 0.00

Our DFT code, U-ramping in r²SCAN+U, polymorph S2 (some columns)
ramp step   1: up U = 0.0000 eV  F+E_penalty+E_count = -144082.02413050 eV  (n_scf = 20, accepted)
ramp step   2: up U = 0.2500 eV  F+E_penalty+E_count = -144081.43146382 eV  (n_scf = 10, accepted)
ramp step   3: up U = 0.5000 eV  F+E_penalty+E_count = -144080.84271244 eV  (n_scf = 10, accepted)
ramp step   4: up U = 1.0000 eV  F+E_penalty+E_count = -144079.67645778 eV  (n_scf = 11, accepted)
ramp step   5: up U = 1.5000 eV  F+E_penalty+E_count = -144078.52446808 eV  (n_scf = 10, accepted)
ramp step   6: up U = 2.2500 eV  F+E_penalty+E_count = -144076.82161268 eV  (n_scf = 11, accepted)
ramp step   7: up U = 3.0000 eV  F+E_penalty+E_count = -144075.14715438 eV  (n_scf = 11, accepted)
ramp step   8: up U = 3.7500 eV  F+E_penalty+E_count = -144073.49960999 eV  (n_scf = 11, accepted)
ramp step   9: up U = 4.5000 eV  F+E_penalty+E_count = -144071.87796615 eV  (n_scf = 11, accepted)
ramp step  10: up U = 5.0600 eV  F+E_penalty+E_count = -144070.68365582 eV  (n_scf = 11, accepted)

The routes to the ground state at that U, polymorph S2. Each is named for its start, which the run is free to leave. The fillings tried have the nominal charge's count of electrons, or one within an electron of it. Where none of them beat the state that the search began with, an element's lowest filling is that state's
route                          E (eV)         gap (eV)  moments (μB)
lowest of all                  -144070.68366  2.004     Pd -0.00,-0.00,-0.00,-0.00,-0.00,-0.00,-0.00,+0.00
each element's lowest filling  -144070.68365  2.004     Pd +0.00,+0.00,-0.00,+0.00,-0.00,+0.00,-0.00,+0.00
Our code's search              -144070.68366  2.004     Pd +0.00,+0.00,+0.00,+0.00,+0.00,+0.00,+0.00,+0.00
U-ramping                      -144070.68366  2.004     Pd -0.00,-0.00,-0.00,-0.00,-0.00,-0.00,-0.00,+0.00

Unlike fillings after relaxation of the cell and atoms in r²SCAN+U+D4, polymorph S2
state                      atoms  volume (Å³ an atom)  space group  E (eV)         gap (eV)  moments (μB)
filling 1                  56     26.838               P1           -144075.76328  2.014     Pd +0.00,+0.00,+0.00,+0.00,+0.00,+0.00,+0.00,+0.00
filling 2 (stopped short)  56     27.192               P1           -144074.31235  0.816     Cl |m| 0.00 to 0.12 Pd +0.03,+1.10,+0.02,-0.00,+0.00,+0.00,+0.00,+0.00

The lowest order after its own relaxation in r²SCAN+U+D4, polymorph S2
state         atoms  volume (Å³ an atom)  space group  E (eV)         gap (eV)  moments (μB)
lowest order  56     26.838               P1           -144075.76328  2.014     Pd +0.00,+0.00,+0.00,+0.00,+0.00,+0.00,+0.00,+0.00

Our DFT code, high-frequency dielectric tensor by linear response in HSE06, polymorph S2, and the hybrid's share of exact exchange
  3.256   -0.341    0.106
 -0.341    3.334    0.153
  0.106    0.153    3.574
3 / trace = 3 / 10.165 = 0.295
Our DFT code warned that the k-mesh looks too coarse for this response.

On the structure relaxed in r2SCAN+EpsX+D4, polymorph S2 (56 atoms, P1, 26.719 Å³ an atom). The gaps are between the points of a coarse k-mesh, and so are upper limits
method and order              E (eV)         gap (eV)  net moment (μB)  moments (μB)
r2SCAN+EpsX+D4, lowest order  -144070.8911   3.924     0.0              Pd +0.00,+0.00,+0.00,+0.00,+0.00,+0.00,+0.00,+0.00
HSE06+D4, lowest order        -143798.23568  2.628     0.0              Pd +0.00,+0.00,+0.00,+0.00,+0.00,+0.00,+0.00,+0.00

Starting structure, polymorph S3, as r²SCAN+rVV10 relaxed it
atoms  volume (Å³ an atom)
28     26.584

Our DFT code, linear response in r²SCAN+U, polymorph S3, in a first state, with U in = Pd 4.0 eV, cell repeated 2×1×1
Crystal: 56 atoms, lattice volume = 1488.725 Å³
Pd (atom 20 and its equivalents): n₀ = 9.2758, χ₀ = -0.1847 eV⁻¹, χ = -0.0938 eV⁻¹, U = 5.238 eV
Pd (atom 21 and its equivalents): n₀ = 9.2066, χ₀ = -0.1756 eV⁻¹, χ = -0.0941 eV⁻¹, U = 4.929 eV
Pd (atom 22 and its equivalents): n₀ = 9.2798, χ₀ = -0.1809 eV⁻¹, χ = -0.0924 eV⁻¹, U = 5.297 eV
Pd (atom 23 and its equivalents): n₀ = 9.1969, χ₀ = -0.1755 eV⁻¹, χ = -0.0938 eV⁻¹, U = 4.957 eV

U by element, polymorph S3. The U used comes from the state before the last search, as the mean over that element's sites, and the last column is how far it moves when recalculated in that search's lowest state
element  U used (eV)  from             change (eV)
Pd       5.11         linear response  no usable value

Occupation-matrix control in r²SCAN+U, polymorph S3, Pd with 8 electrons: 12 of 12 starts converged, and the lowest 11 end within 1 meV an ion of each other
above lowest (eV an ion)  gap (eV)  moments (μB)
0.0000                    1.76      Pd |m| 0.00 to 0.00

Our DFT code, U-ramping in r²SCAN+U, polymorph S3 (some columns)
ramp step   1: up U = 0.0000 eV  F+E_penalty+E_count = -72041.03553484 eV  (n_scf = 20, accepted)
ramp step   2: up U = 0.2500 eV  F+E_penalty+E_count = -72040.73897311 eV  (n_scf = 10, accepted)
ramp step   3: up U = 0.5000 eV  F+E_penalty+E_count = -72040.44439367 eV  (n_scf = 10, accepted)
ramp step   4: up U = 1.0000 eV  F+E_penalty+E_count = -72039.86095573 eV  (n_scf = 11, accepted)
ramp step   5: up U = 1.5000 eV  F+E_penalty+E_count = -72039.28481142 eV  (n_scf = 11, accepted)
ramp step   6: up U = 2.2500 eV  F+E_penalty+E_count = -72038.43352794 eV  (n_scf = 11, accepted)
ramp step   7: up U = 3.0000 eV  F+E_penalty+E_count = -72037.59695276 eV  (n_scf = 11, accepted)
ramp step   8: up U = 3.7500 eV  F+E_penalty+E_count = -72036.77440026 eV  (n_scf = 11, accepted)
ramp step   9: up U = 4.5000 eV  F+E_penalty+E_count = -72035.96540503 eV  (n_scf = 11, accepted)
ramp step  10: up U = 5.1100 eV  F+E_penalty+E_count = -72035.31722847 eV  (n_scf = 10, accepted)

The routes to the ground state at that U, polymorph S3. Each is named for its start, which the run is free to leave. The fillings tried have the nominal charge's count of electrons, or one within an electron of it. Where none of them beat the state that the search began with, an element's lowest filling is that state's
route                          E (eV)        gap (eV)  moments (μB)
lowest of all                  -72035.31723  1.764     Pd +0.00,+0.00,+0.00,+0.00
each element's lowest filling  -72035.31723  1.764     Pd +0.00,+0.00,+0.00,+0.00
Our code's search              -72035.31723  1.764     Pd +0.00,+0.00,+0.00,+0.00
U-ramping                      -72035.31723  1.764     Pd -0.00,+0.00,-0.00,-0.00

Starting structure, polymorph S4, as r²SCAN+rVV10 relaxed it
atoms  volume (Å³ an atom)
42     26.425

Our DFT code, linear response in r²SCAN+U, polymorph S4, in a first state, with U in = Pd 4.0 eV, cell repeated 2×1×1
Crystal: 84 atoms, lattice volume = 2219.698 Å³
Pd (atom 30 and its equivalents): n₀ = 9.2763, χ₀ = -0.1834 eV⁻¹, χ = -0.0933 eV⁻¹, U = 5.263 eV
Pd (atom 31 and its equivalents): n₀ = 9.2152, χ₀ = -0.1759 eV⁻¹, χ = -0.0935 eV⁻¹, U = 5.001 eV
Pd (atom 32 and its equivalents): n₀ = 9.2671, χ₀ = -0.1817 eV⁻¹, χ = -0.0929 eV⁻¹, U = 5.260 eV
Pd (atom 33 and its equivalents): n₀ = 9.1937, χ₀ = -0.1753 eV⁻¹, χ = -0.0938 eV⁻¹, U = 4.955 eV
Pd (atom 34 and its equivalents): n₀ = 9.2656, χ₀ = -0.1814 eV⁻¹, χ = -0.0928 eV⁻¹, U = 5.256 eV
Pd (atom 35 and its equivalents): n₀ = 9.1937, χ₀ = -0.1758 eV⁻¹, χ = -0.0939 eV⁻¹, U = 4.958 eV

U by element, polymorph S4. The U used comes from the state before the last search, as the mean over that element's sites, and the last column is how far it moves when recalculated in that search's lowest state
element  U used (eV)  from             change (eV)
Pd       5.12         linear response  no usable value

Occupation-matrix control in r²SCAN+U, polymorph S4, Pd with 8 electrons: 12 of 12 starts converged, and the lowest 12 end within 1 meV an ion of each other
above lowest (eV an ion)  gap (eV)  moments (μB)
0.0000                    1.94      Pd |m| 0.00 to 0.00

Our DFT code, U-ramping in r²SCAN+U, polymorph S4 (some columns)
ramp step   1: up U = 0.0000 eV  F+E_penalty+E_count = -108061.49390008 eV  (n_scf = 19, accepted)
ramp step   2: up U = 0.2500 eV  F+E_penalty+E_count = -108061.04896249 eV  (n_scf = 10, accepted)
ramp step   3: up U = 0.5000 eV  F+E_penalty+E_count = -108060.60698660 eV  (n_scf = 10, accepted)
ramp step   4: up U = 1.0000 eV  F+E_penalty+E_count = -108059.73156432 eV  (n_scf = 11, accepted)
ramp step   5: up U = 1.5000 eV  F+E_penalty+E_count = -108058.86698974 eV  (n_scf = 11, accepted)
ramp step   6: up U = 2.2500 eV  F+E_penalty+E_count = -108057.58930374 eV  (n_scf = 11, accepted)
ramp step   7: up U = 3.0000 eV  F+E_penalty+E_count = -108056.33335997 eV  (n_scf = 11, accepted)
ramp step   8: up U = 3.7500 eV  F+E_penalty+E_count = -108055.09808594 eV  (n_scf = 11, accepted)
ramp step   9: up U = 4.5000 eV  F+E_penalty+E_count = -108053.88275020 eV  (n_scf = 11, accepted)
ramp step  10: up U = 5.1200 eV  F+E_penalty+E_count = -108052.89281319 eV  (n_scf = 10, accepted)

The routes to the ground state at that U, polymorph S4. Each is named for its start, which the run is free to leave. The fillings tried have the nominal charge's count of electrons, or one within an electron of it. Where none of them beat the state that the search began with, an element's lowest filling is that state's
route                          E (eV)         gap (eV)  moments (μB)
lowest of all                  -108052.89281  1.936     Pd +0.00,-0.00,-0.00,-0.00,+0.00,+0.00
each element's lowest filling  -108052.8928   1.937     Pd +0.00,+0.00,+0.00,+0.00,+0.00,+0.00
Our code's search              -108052.89281  1.936     Pd +0.00,+0.00,+0.00,+0.00,+0.00,+0.00
U-ramping                      -108052.89281  1.936     Pd +0.00,-0.00,-0.00,-0.00,+0.00,+0.00

Starting structure, polymorph S5, as r²SCAN+rVV10 relaxed it
atoms  volume (Å³ an atom)
42     26.875

Our DFT code, linear response in r²SCAN+U, polymorph S5, in a first state, with U in = Pd 4.0 eV, cell repeated 2×1×1
Crystal: 84 atoms, lattice volume = 2257.531 Å³
Pd (atom 30 and its equivalents): n₀ = 9.2738, χ₀ = -0.1811 eV⁻¹, χ = -0.0926 eV⁻¹, U = 5.280 eV
Pd (atom 31 and its equivalents): n₀ = 9.1997, χ₀ = -0.1742 eV⁻¹, χ = -0.0933 eV⁻¹, U = 4.973 eV
Pd (atom 32 and its equivalents): n₀ = 9.2778, χ₀ = -0.1793 eV⁻¹, χ = -0.0919 eV⁻¹, U = 5.300 eV
Pd (atom 33 and its equivalents): n₀ = 9.2034, χ₀ = -0.1734 eV⁻¹, χ = -0.0933 eV⁻¹, U = 4.946 eV
Pd (atom 34 and its equivalents): n₀ = 9.2792, χ₀ = -0.1815 eV⁻¹, χ = -0.0924 eV⁻¹, U = 5.314 eV
Pd (atom 35 and its equivalents): n₀ = 9.1988, χ₀ = -0.1750 eV⁻¹, χ = -0.0935 eV⁻¹, U = 4.975 eV

U by element, polymorph S5. The U used comes from the state before the last search, as the mean over that element's sites, and the last column is how far it moves when recalculated in that search's lowest state
element  U used (eV)  from             change (eV)
Pd       5.13         linear response  no usable value

Occupation-matrix control in r²SCAN+U, polymorph S5, Pd with 8 electrons: 12 of 12 starts converged, and the lowest 12 end within 1 meV an ion of each other
above lowest (eV an ion)  gap (eV)  moments (μB)
0.0000                    1.96      Pd |m| 0.00 to 0.00

Our DFT code, U-ramping in r²SCAN+U, polymorph S5 (some columns)
ramp step   1: up U = 0.0000 eV  F+E_penalty+E_count = -108061.52865825 eV  (n_scf = 20, accepted)
ramp step   2: up U = 0.2500 eV  F+E_penalty+E_count = -108061.08703113 eV  (n_scf = 10, accepted)
ramp step   3: up U = 0.5000 eV  F+E_penalty+E_count = -108060.64830361 eV  (n_scf = 10, accepted)
ramp step   4: up U = 1.0000 eV  F+E_penalty+E_count = -108059.77919473 eV  (n_scf = 11, accepted)
ramp step   5: up U = 1.5000 eV  F+E_penalty+E_count = -108058.92069613 eV  (n_scf = 11, accepted)
ramp step   6: up U = 2.2500 eV  F+E_penalty+E_count = -108057.65170321 eV  (n_scf = 11, accepted)
ramp step   7: up U = 3.0000 eV  F+E_penalty+E_count = -108056.40398691 eV  (n_scf = 11, accepted)
ramp step   8: up U = 3.7500 eV  F+E_penalty+E_count = -108055.17652290 eV  (n_scf = 11, accepted)
ramp step   9: up U = 4.5000 eV  F+E_penalty+E_count = -108053.96862895 eV  (n_scf = 11, accepted)
ramp step  10: up U = 5.1300 eV  F+E_penalty+E_count = -108052.96883552 eV  (n_scf = 11, accepted)

The routes to the ground state at that U, polymorph S5. Each is named for its start, which the run is free to leave. The fillings tried have the nominal charge's count of electrons, or one within an electron of it. Where none of them beat the state that the search began with, an element's lowest filling is that state's
route                          E (eV)         gap (eV)  moments (μB)
lowest of all                  -108052.96884  1.962     Pd -0.00,-0.00,+0.00,+0.00,-0.00,-0.00
each element's lowest filling  -108052.96883  1.963     Pd -0.00,-0.00,-0.00,+0.00,+0.00,-0.00
Our code's search              -108052.96884  1.962     Pd +0.00,+0.00,+0.00,+0.00,+0.00,+0.00
U-ramping                      -108052.96884  1.962     Pd -0.00,-0.00,+0.00,+0.00,-0.00,-0.00

Starting structure, polymorph S6, as r²SCAN+rVV10 relaxed it
atoms  volume (Å³ an atom)
42     26.528

Our DFT code, linear response in r²SCAN+U, polymorph S6, in a first state, with U in = Pd 4.0 eV, cell repeated 2×1×1
Crystal: 84 atoms, lattice volume = 2228.331 Å³
Pd (atom 30 and its equivalents): n₀ = 9.2753, χ₀ = -0.1801 eV⁻¹, χ = -0.0922 eV⁻¹, U = 5.293 eV
Pd (atom 31 and its equivalents): n₀ = 9.2103, χ₀ = -0.1776 eV⁻¹, χ = -0.0937 eV⁻¹, U = 5.040 eV
Pd (atom 32 and its equivalents): n₀ = 9.2683, χ₀ = -0.1814 eV⁻¹, χ = -0.0928 eV⁻¹, U = 5.263 eV
Pd (atom 33 and its equivalents): n₀ = 9.1967, χ₀ = -0.1738 eV⁻¹, χ = -0.0933 eV⁻¹, U = 4.966 eV
Pd (atom 34 and its equivalents): n₀ = 9.2655, χ₀ = -0.1814 eV⁻¹, χ = -0.0928 eV⁻¹, U = 5.259 eV
Pd (atom 35 and its equivalents): n₀ = 9.1948, χ₀ = -0.1745 eV⁻¹, χ = -0.0935 eV⁻¹, U = 4.965 eV

U by element, polymorph S6. The U used comes from the state before the last search, as the mean over that element's sites, and the last column is how far it moves when recalculated in that search's lowest state
element  U used (eV)  from             change (eV)
Pd       5.13         linear response  no usable value

Occupation-matrix control in r²SCAN+U, polymorph S6, Pd with 8 electrons: 12 of 12 starts converged, and the lowest 12 end within 1 meV an ion of each other
above lowest (eV an ion)  gap (eV)  moments (μB)
0.0000                    1.91      Pd |m| 0.00 to 0.00

Our DFT code, U-ramping in r²SCAN+U, polymorph S6 (some columns)
ramp step   1: up U = 0.0000 eV  F+E_penalty+E_count = -108061.50385918 eV  (n_scf = 19, accepted)
ramp step   2: up U = 0.2500 eV  F+E_penalty+E_count = -108061.06123417 eV  (n_scf = 10, accepted)
ramp step   3: up U = 0.5000 eV  F+E_penalty+E_count = -108060.62152082 eV  (n_scf = 10, accepted)
ramp step   4: up U = 1.0000 eV  F+E_penalty+E_count = -108059.75046477 eV  (n_scf = 11, accepted)
ramp step   5: up U = 1.5000 eV  F+E_penalty+E_count = -108058.89003467 eV  (n_scf = 11, accepted)
ramp step   6: up U = 2.2500 eV  F+E_penalty+E_count = -108057.61813622 eV  (n_scf = 11, accepted)
ramp step   7: up U = 3.0000 eV  F+E_penalty+E_count = -108056.36746223 eV  (n_scf = 11, accepted)
ramp step   8: up U = 3.7500 eV  F+E_penalty+E_count = -108055.13694969 eV  (n_scf = 11, accepted)
ramp step   9: up U = 4.5000 eV  F+E_penalty+E_count = -108053.92588486 eV  (n_scf = 11, accepted)
ramp step  10: up U = 5.1300 eV  F+E_penalty+E_count = -108052.92331420 eV  (n_scf = 11, accepted)

The routes to the ground state at that U, polymorph S6. Each is named for its start, which the run is free to leave. The fillings tried have the nominal charge's count of electrons, or one within an electron of it. Where none of them beat the state that the search began with, an element's lowest filling is that state's
route                          E (eV)         gap (eV)  moments (μB)
lowest of all                  -108052.92331  1.905     Pd +0.00,-0.00,+0.00,-0.00,+0.00,-0.00
each element's lowest filling  -108052.92331  1.905     Pd +0.00,-0.00,+0.00,+0.00,+0.00,-0.00
Our code's search              -108052.92331  1.905     Pd +0.00,+0.00,+0.00,+0.00,+0.00,+0.00
U-ramping                      -108052.92331  1.905     Pd +0.00,-0.00,+0.00,-0.00,+0.00,-0.00

Starting structure, polymorph S7, as r²SCAN+rVV10 relaxed it
atoms  volume (Å³ an atom)
28     26.468

Our DFT code, linear response in r²SCAN+U, polymorph S7, in a first state, with U in = Pd 4.0 eV, cell repeated 2×1×1
Crystal: 56 atoms, lattice volume = 1482.196 Å³
Pd (atom 20 and its equivalents): n₀ = 9.2640, χ₀ = -0.1819 eV⁻¹, χ = -0.0932 eV⁻¹, U = 5.233 eV
Pd (atom 21 and its equivalents): n₀ = 9.1940, χ₀ = -0.1751 eV⁻¹, χ = -0.0935 eV⁻¹, U = 4.978 eV
Pd (atom 22 and its equivalents): n₀ = 9.2693, χ₀ = -0.1815 eV⁻¹, χ = -0.0929 eV⁻¹, U = 5.249 eV
Pd (atom 23 and its equivalents): n₀ = 9.1997, χ₀ = -0.1747 eV⁻¹, χ = -0.0934 eV⁻¹, U = 4.979 eV

U by element, polymorph S7. The U used comes from the state before the last search, as the mean over that element's sites, and the last column is how far it moves when recalculated in that search's lowest state
element  U used (eV)  from             change (eV)
Pd       5.11         linear response  no usable value

Occupation-matrix control in r²SCAN+U, polymorph S7, Pd with 8 electrons: 12 of 12 starts converged, and the lowest 12 end within 1 meV an ion of each other
above lowest (eV an ion)  gap (eV)  moments (μB)
0.0000                    2.02      Pd |m| 0.00 to 0.00

Our DFT code, U-ramping in r²SCAN+U, polymorph S7 (some columns)
ramp step   1: up U = 0.0000 eV  F+E_penalty+E_count = -72040.97916633 eV  (n_scf = 19, accepted)
ramp step   2: up U = 0.2500 eV  F+E_penalty+E_count = -72040.68304427 eV  (n_scf = 10, accepted)
ramp step   3: up U = 0.5000 eV  F+E_penalty+E_count = -72040.38887965 eV  (n_scf = 10, accepted)
ramp step   4: up U = 1.0000 eV  F+E_penalty+E_count = -72039.80617578 eV  (n_scf = 10, accepted)
ramp step   5: up U = 1.5000 eV  F+E_penalty+E_count = -72039.23060901 eV  (n_scf = 10, accepted)
ramp step   6: up U = 2.2500 eV  F+E_penalty+E_count = -72038.37983895 eV  (n_scf = 10, accepted)
ramp step   7: up U = 3.0000 eV  F+E_penalty+E_count = -72037.54329448 eV  (n_scf = 10, accepted)
ramp step   8: up U = 3.7500 eV  F+E_penalty+E_count = -72036.72024265 eV  (n_scf = 10, accepted)
ramp step   9: up U = 4.5000 eV  F+E_penalty+E_count = -72035.91018491 eV  (n_scf = 10, accepted)
ramp step  10: up U = 5.1100 eV  F+E_penalty+E_count = -72035.26071206 eV  (n_scf = 10, accepted)

The routes to the ground state at that U, polymorph S7. Each is named for its start, which the run is free to leave. The fillings tried have the nominal charge's count of electrons, or one within an electron of it. Where none of them beat the state that the search began with, an element's lowest filling is that state's
route                          E (eV)        gap (eV)  moments (μB)
lowest of all                  -72035.26071  2.022     Pd +0.00,-0.00,-0.00,+0.00
each element's lowest filling  -72035.26071  2.022     Pd +0.00,-0.00,+0.00,+0.00
Our code's search              -72035.26071  2.022     Pd +0.00,+0.00,+0.00,+0.00
U-ramping                      -72035.26071  2.022     Pd -0.00,+0.00,+0.00,+0.00

Starting structure, polymorph S8, as r²SCAN+rVV10 relaxed it
atoms  volume (Å³ an atom)
28     26.536

Our DFT code, linear response in r²SCAN+U, polymorph S8, in a first state, with U in = Pd 4.0 eV, cell repeated 2×1×1
Crystal: 56 atoms, lattice volume = 1486.008 Å³
Pd (atom 20 and its equivalents): n₀ = 9.2698, χ₀ = -0.1817 eV⁻¹, χ = -0.0936 eV⁻¹, U = 5.181 eV
Pd (atom 21 and its equivalents): n₀ = 9.1955, χ₀ = -0.1755 eV⁻¹, χ = -0.0940 eV⁻¹, U = 4.939 eV
Pd (atom 22 and its equivalents): n₀ = 9.2579, χ₀ = -0.1825 eV⁻¹, χ = -0.0938 eV⁻¹, U = 5.179 eV
Pd (atom 23 and its equivalents): n₀ = 9.1967, χ₀ = -0.1745 eV⁻¹, χ = -0.0937 eV⁻¹, U = 4.940 eV

U by element, polymorph S8. The U used comes from the state before the last search, as the mean over that element's sites, and the last column is how far it moves when recalculated in that search's lowest state
element  U used (eV)  from             change (eV)
Pd       5.06         linear response  no usable value

Occupation-matrix control in r²SCAN+U, polymorph S8, Pd with 8 electrons: 12 of 12 starts converged, and the lowest 10 end within 1 meV an ion of each other
above lowest (eV an ion)  gap (eV)  moments (μB)
0.0000                    2.05      Pd |m| 0.00 to 0.00

Our DFT code, U-ramping in r²SCAN+U, polymorph S8 (some columns)
ramp step   1: up U = 0.0000 eV  F+E_penalty+E_count = -72040.99716574 eV  (n_scf = 20, accepted)
ramp step   2: up U = 0.2500 eV  F+E_penalty+E_count = -72040.70038776 eV  (n_scf = 10, accepted)
ramp step   3: up U = 0.5000 eV  F+E_penalty+E_count = -72040.40558950 eV  (n_scf = 10, accepted)
ramp step   4: up U = 1.0000 eV  F+E_penalty+E_count = -72039.82167854 eV  (n_scf = 10, accepted)
ramp step   5: up U = 1.5000 eV  F+E_penalty+E_count = -72039.24497445 eV  (n_scf = 10, accepted)
ramp step   6: up U = 2.2500 eV  F+E_penalty+E_count = -72038.39260392 eV  (n_scf = 10, accepted)
ramp step   7: up U = 3.0000 eV  F+E_penalty+E_count = -72037.55455494 eV  (n_scf = 10, accepted)
ramp step   8: up U = 3.7500 eV  F+E_penalty+E_count = -72036.73006492 eV  (n_scf = 10, accepted)
ramp step   9: up U = 4.5000 eV  F+E_penalty+E_count = -72035.91861021 eV  (n_scf = 10, accepted)
ramp step  10: up U = 5.0600 eV  F+E_penalty+E_count = -72035.32102976 eV  (n_scf = 10, accepted)

The routes to the ground state at that U, polymorph S8. Each is named for its start, which the run is free to leave. The fillings tried have the nominal charge's count of electrons, or one within an electron of it. Where none of them beat the state that the search began with, an element's lowest filling is that state's
route                          E (eV)        gap (eV)  moments (μB)
lowest of all                  -72035.32103  2.047     Pd +0.00,+0.00,+0.00,+0.00
each element's lowest filling  -72035.32103  2.047     Pd -0.00,-0.00,+0.00,-0.00
Our code's search              -72035.32103  2.047     Pd +0.00,+0.00,+0.00,+0.00
U-ramping                      -72035.32103  2.047     Pd +0.00,+0.00,-0.00,-0.00
